# Excerpts of the magnetic runs: AlCrGaAgBr8O (part 1 of 3)

The nominal charges in AlCrGaAgBr8O are Al +3, Cr +3, Ga +3, Ag +1, Br -1 and O -2.

Starting structure, polymorph F2 (state F2-1), as r²SCAN+rVV10 relaxed it
atoms  volume (Å³ an atom)
26     28.799

Our DFT code, linear response in r²SCAN+U, polymorph F2, in a first state, with U in = Cr 4.0 eV, cell repeated 1×1×1
Crystal: 26 atoms, lattice volume = 748.783 Å³
Cr (atom 4 and its equivalents): n₀ = 4.4192, χ₀ = -0.3120 eV⁻¹, χ = -0.1454 eV⁻¹, U = 3.670 eV

Our DFT code, linear response in r²SCAN+U, polymorph F2, in the lowest state of the search below, with U in = Cr 3.67 eV, cell repeated 1×1×1
Crystal: 26 atoms, lattice volume = 748.783 Å³
Cr (atom 4 and its equivalents): n₀ = 4.4265, χ₀ = -0.3163 eV⁻¹, χ = -0.1467 eV⁻¹, U = 3.657 eV

U by element, polymorph F2. The U used comes from the state before the last search, as the mean over that element's sites, and the last column is how far it moves when recalculated in that search's lowest state
element  U used (eV)  from             change (eV)
Cr       3.67         linear response  -0.01

Occupation-matrix control in r²SCAN+U, polymorph F2, Cr with 3 electrons: 12 of 12 starts converged, and the lowest 10 end within 1 meV an ion of each other
above lowest (eV an ion)  gap (eV)  moments (μB)
0.0000                    1.39      Cr +2.63,+2.63

Our DFT code, U-ramping in r²SCAN+U, polymorph F2 (some columns)
ramp step   1: up U = 0.0000 eV  F+E_penalty+E_count = -76482.97477065 eV  (n_scf = 18, accepted)
ramp step   2: up U = 0.2500 eV  F+E_penalty+E_count = -76482.69157927 eV  (n_scf = 11, accepted)
ramp step   3: up U = 0.5000 eV  F+E_penalty+E_count = -76482.41034147 eV  (n_scf = 10, accepted)
ramp step   4: up U = 1.0000 eV  F+E_penalty+E_count = -76481.85370420 eV  (n_scf = 11, accepted)
ramp step   5: up U = 1.5000 eV  F+E_penalty+E_count = -76481.30484268 eV  (n_scf = 11, accepted)
ramp step   6: up U = 2.2500 eV  F+E_penalty+E_count = -76480.49621475 eV  (n_scf = 11, accepted)
ramp step   7: up U = 3.0000 eV  F+E_penalty+E_count = -76479.70551418 eV  (n_scf = 11, accepted)
ramp step   8: up U = 3.6700 eV  F+E_penalty+E_count = -76479.01487741 eV  (n_scf = 13, accepted)

The routes to the ground state at that U, polymorph F2. Each is named for its start, which the run is free to leave. The fillings tried have the nominal charge's count of electrons, or one within an electron of it. Where none of them beat the state that the search began with, an element's lowest filling is that state's
route                          E (eV)        gap (eV)  moments (μB)
lowest of all                  -76479.01488  1.39      Cr +2.63,+2.63
each element's lowest filling  -76479.01488  1.391     Cr +2.63,+2.63
Our code's search              -76479.01488  1.39      Cr +2.63,+2.63
U-ramping                      -76479.01488  1.39      Cr +2.63,+2.63

Unlike fillings after relaxation of the cell and atoms in r²SCAN+U+D4, polymorph F2. The spin orders are calculated on filling 1
state      atoms  volume (Å³ an atom)  space group  E (eV)        gap (eV)  moments (μB)
filling 1  26     29.746               P-1          -76481.53658  1.261     Cr +2.67,+2.67
filling 2  26     29.633               P-1          -76479.01282  1.307     Cr +0.97,+0.97

The same in HSE06+D4, polymorph F2
state      E (eV)        gap (eV)  moments (μB)
filling 1  -76309.01273  2.537     Cr +2.56,+2.56
filling 2  -76306.7843   2.93      Cr +0.88,+0.88

The primitive cell to which the supercells and wavevectors below refer, and its spins, polymorph F2
a =   7.6856   0.0196   0.0177  (Å; length 7.686)
b =  -3.2864   7.9497  -0.0503  (Å; length 8.602)
c =  -1.9700  -1.3884  12.6477  (Å; length 12.875)
element  fractional position   moment (μB)
Cr       0.8390 0.4185 0.0940  +2.67
Cr       0.1613 0.5817 0.9056  +2.67

Collinear spin orders in r²SCAN+U, polymorph F2: the lowest 14 of 24, each against parallel spins in its own supercell (rows of the matrix on the primitive cell)
supercell    spins   above parallel (meV a primitive cell)  gap (eV)
100/011/002  uddu    -1.025                                 1.39
100/020/001  uudd    -1.023                                 1.38
200/010/001  uddu    1.312                                  1.33
101/010/002  uudd    1.319                                  1.33
110/020/001  uddu    1.587                                  1.35
101/011/002  uudd    1.592                                  1.35
100/011/003  ududdu  4.013                                  1.37
102/012/003  uuuddd  4.896                                  1.37
101/012/003  ududdu  5.384                                  1.34
101/012/003  uududd  5.686                                  1.34
102/012/003  uududd  5.752                                  1.34
100/011/003  uuuudd  9.442                                  1.31
102/012/003  uuuddu  9.584                                  1.35
101/012/003  uuuddu  9.637                                  1.33

The order that is called the lowest from here on, polymorph F2
uddu in 100/011/002

Heisenberg fit, E = −Σ J s·s′ over pairs of unit spins within 11.0 Å, polymorph F2: 24 orders, rms energy 9.836 meV, rms miss of an order that is left out 0.004 meV
pair   distance (Å)  pairs a cell  J (meV)  error (meV)
Cr–Cr  3.67–3.67     1             7.036    0.002
Cr–Cr  6.09–6.09     1             0.274    0.003
Cr–Cr  7.13–7.13     1             -0.328   0.002
Cr–Cr  7.69–7.69     2             0.352    0.001
Cr–Cr  8.60–8.60     2             -0.119   0.001
Cr–Cr  8.81–8.81     1             0.049    0.003
Cr–Cr  9.10–9.10     2             0.002    0.001
Cr–Cr  9.87–9.87     1             0.002    0.003
Cr–Cr  10.27–10.27   1             0.002    0.002
Cr–Cr  10.40–10.40   1             0.003    0.003

Our DFT code, HSE06, polymorph F2, the lowest order, run in supercell 100/011/002
Crystal: 52 atoms, lattice volume = 1546.789 Å³
Magnetization: 0.0000 μB (222.0000 up, 222.0000 down)
Absolute magnetization: 14.3621 μB (∫|ρ↑−ρ↓|, with the PAW one-centre terms)
E sigma→0 (E₀):  -152606.247126 eV

Our DFT code, HSE06, polymorph F2, a rival (uu in 100/010/001), run in supercell 100/011/002
Crystal: 52 atoms, lattice volume = 1546.789 Å³
Magnetization: 12.0000 μB (228.0000 up, 216.0000 down)
Absolute magnetization: 14.3659 μB (∫|ρ↑−ρ↓|, with the PAW one-centre terms)
E sigma→0 (E₀):  -152606.246070 eV

That rival above the lowest order, polymorph F2. It is the closest among the orders that fit one supercell with the lowest, kept their moments before the hybrid and differ from it in the fitted pairs' alignments. The hybrid's difference is rounded to a hundredth of a meV
functional  meV a primitive cell
r²SCAN+U    1.025
HSE06       0.530
other orders that lie below that rival in r²SCAN+U and weren't run in HSE06: 1, the nearest within 0.002 meV of the lowest



The lowest order after its own relaxation in r²SCAN+U+D4, polymorph F2. A supercell has its own k-mesh, so this energy doesn't compare with the primitive cell's
state         atoms  volume (Å³ an atom)  space group  E (eV)         gap (eV)  moments (μB)
lowest order  52     29.746               P-1          -152963.08049  1.394     Cr +2.67,-2.67,-2.67,+2.67



Our DFT code, the lowest of the runs with spin–orbit coupling, polymorph F2. Fully relativistic potentials give this energy a zero of its own.
  R²SCAN+U gives a shell that isn't half full too little orbital moment, in an f shell by several times, so its orbital and total
  moments here are unreliable
Magnetization: |M| = 0.0000 μB,  M = (+0.0000, +0.0000, +0.0000) μB
E sigma→0 (E₀):  -152803.083648 eV
--- Hubbard shell moments (per corrected site; Tr N in electrons; μ in μ_B) ---
  shell 0 (Cr): Tr N=4.4071  μ_S=(+2.9726, +1.1498, +0.6371)  μ_L=(-0.0092, -0.0037, -0.0015)  μ=(+2.9634, +1.1461, +0.6356)
  shell 1 (Cr): Tr N=4.4071  μ_S=(-2.9727, -1.1499, -0.6372)  μ_L=(+0.0092, +0.0037, +0.0015)  μ=(-2.9635, -1.1462, -0.6357)
  shell 2 (Cr): Tr N=4.4071  μ_S=(-2.9726, -1.1498, -0.6371)  μ_L=(+0.0092, +0.0037, +0.0015)  μ=(-2.9634, -1.1461, -0.6356)
  shell 3 (Cr): Tr N=4.4071  μ_S=(+2.9727, +1.1499, +0.6372)  μ_L=(-0.0092, -0.0037, -0.0015)  μ=(+2.9635, +1.1462, +0.6357)



Our DFT code, high-frequency dielectric tensor by linear response in HSE06, polymorph F2, and the hybrid's share of exact exchange
  3.380    0.134   -0.092
  0.134    3.030   -0.061
 -0.092   -0.061    3.110
3 / trace = 3 / 9.520 = 0.315
Our DFT code warned that the k-mesh looks too coarse for this response.

On the structure relaxed in r2SCAN+EpsX+D4, polymorph F2 (52 atoms, P-1, 29.134 Å³ an atom). The gaps are between the points of a coarse k-mesh, and so are upper limits
method and order                E (eV)         gap (eV)  net moment (μB)  moments (μB)
r2SCAN+EpsX+D4, lowest order    -152935.50066  4.437     0.0              Cr +2.54,-2.54,-2.54,+2.54
r2SCAN+EpsX+D4, parallel spins  -152935.49964  4.304     12.0             Cr +2.54,+2.54,+2.54,+2.54
HSE06+D4, lowest order          -152618.17899  2.892     0.0              Cr +2.50,-2.50,-2.50,+2.50

The lowest order's own cell after that relaxation, and its moments over 0.3 μB, polymorph F2
a =   7.6934   0.0554   0.0305  (Å; length 7.694)
b =   2.4838   6.5416  12.4562  (Å; length 14.287)
c =   1.2955  -9.2475  12.5297  (Å; length 15.627)
element  fractional position   moment (μB)
Cr       0.5838 0.2555 0.8376  +2.54
Cr       0.4165 0.7444 0.1620  -2.54
Cr       0.0838 0.7555 0.3376  -2.54
Cr       0.9165 0.2444 0.6621  +2.54

Starting structure, polymorph F3 (state F3-1), as r²SCAN+rVV10 relaxed it
atoms  volume (Å³ an atom)
26     29.326

Our DFT code, linear response in r²SCAN+U, polymorph F3, in a first state, with U in = Cr 4.0 eV, cell repeated 1×1×1
Crystal: 26 atoms, lattice volume = 762.466 Å³
Cr (atom 4 and its equivalents): n₀ = 4.4148, χ₀ = -0.3117 eV⁻¹, χ = -0.1455 eV⁻¹, U = 3.666 eV

Our DFT code, linear response in r²SCAN+U, polymorph F3, in the lowest state of the search below, with U in = Cr 3.67 eV, cell repeated 1×1×1
Crystal: 26 atoms, lattice volume = 762.466 Å³
Cr (atom 4 and its equivalents): n₀ = 4.4222, χ₀ = -0.3159 eV⁻¹, χ = -0.1467 eV⁻¹, U = 3.651 eV

U by element, polymorph F3. The U used comes from the state before the last search, as the mean over that element's sites, and the last column is how far it moves when recalculated in that search's lowest state
element  U used (eV)  from             change (eV)
Cr       3.67         linear response  -0.02

Occupation-matrix control in r²SCAN+U, polymorph F3, Cr with 3 electrons: 12 of 12 starts converged, and the lowest 10 end within 1 meV an ion of each other
above lowest (eV an ion)  gap (eV)  moments (μB)
0.0000                    1.54      Cr +2.61,+2.61

Our DFT code, U-ramping in r²SCAN+U, polymorph F3 (some columns)
ramp step   1: up U = 0.0000 eV  F+E_penalty+E_count = -76483.03052982 eV  (n_scf = 18, accepted)
ramp step   2: up U = 0.2500 eV  F+E_penalty+E_count = -76482.74773935 eV  (n_scf = 11, accepted)
ramp step   3: up U = 0.5000 eV  F+E_penalty+E_count = -76482.46688829 eV  (n_scf = 10, accepted)
ramp step   4: up U = 1.0000 eV  F+E_penalty+E_count = -76481.91098074 eV  (n_scf = 11, accepted)
ramp step   5: up U = 1.5000 eV  F+E_penalty+E_count = -76481.36278831 eV  (n_scf = 11, accepted)
ramp step   6: up U = 2.2500 eV  F+E_penalty+E_count = -76480.55504212 eV  (n_scf = 11, accepted)
ramp step   7: up U = 3.0000 eV  F+E_penalty+E_count = -76479.76505891 eV  (n_scf = 11, accepted)
ramp step   8: up U = 3.6700 eV  F+E_penalty+E_count = -76479.07489684 eV  (n_scf = 13, accepted)

The routes to the ground state at that U, polymorph F3. Each is named for its start, which the run is free to leave. The fillings tried have the nominal charge's count of electrons, or one within an electron of it. Where none of them beat the state that the search began with, an element's lowest filling is that state's
route                          E (eV)       gap (eV)  moments (μB)
lowest of all                  -76479.0749  1.541     Cr +2.61,+2.61
each element's lowest filling  -76479.0749  1.542     Cr +2.61,+2.61
Our code's search              -76479.0749  1.542     Cr +2.61,+2.61
U-ramping                      -76479.0749  1.541     Cr +2.61,+2.61

Unlike fillings after relaxation of the cell and atoms in r²SCAN+U+D4, polymorph F3. The spin orders are calculated on filling 1
state      atoms  volume (Å³ an atom)  space group  E (eV)        gap (eV)  moments (μB)
filling 1  26     30.075               P-1          -76481.54609  1.393     Cr +2.66,+2.66
filling 2  26     29.996               P-1          -76479.01952  1.449     Cr +0.96,+0.96

The same in HSE06+D4, polymorph F3
state      E (eV)        gap (eV)  moments (μB)
filling 1  -76308.9881   2.635     Cr +2.55,+2.55
filling 2  -76306.75483  3.03      Cr +0.87,+0.87

The primitive cell to which the supercells and wavevectors below refer, and its spins, polymorph F3
a =   7.6192   0.0027   0.0005  (Å; length 7.619)
b =   2.8435   8.1245  -0.0214  (Å; length 8.608)
c =   2.7566   3.4483  12.6248  (Å; length 13.374)
element  fractional position   moment (μB)
Cr       0.8303 0.6450 0.4082  +2.66
Cr       0.1699 0.3555 0.5914  +2.66

Collinear spin orders in r²SCAN+U, polymorph F3: the lowest 14 of 24, each against parallel spins in its own supercell (rows of the matrix on the primitive cell)
supercell    spins   above parallel (meV a primitive cell)  gap (eV)
100/020/001  uudd    -0.679                                 1.48
100/011/002  uudd    -0.679                                 1.47
200/010/001  uddu    0.739                                  1.46
101/010/002  uddu    0.740                                  1.46
110/020/001  uddu    1.440                                  1.44
101/011/002  uddu    1.443                                  1.44
102/011/003  uuuddd  4.610                                  1.48
120/030/001  uududd  5.103                                  1.44
101/011/003  uuuddd  5.104                                  1.44
101/011/003  ududdu  5.311                                  1.44
110/030/001  ududdu  5.362                                  1.44
110/030/001  uuuudd  9.186                                  1.44
101/011/003  uuuudd  9.204                                  1.43
120/030/001  uuuddu  9.413                                  1.44

The order that is called the lowest from here on, polymorph F3
uudd in 100/011/002
It lies 0.000 meV a primitive cell above uudd in 100/020/001, and is taken because a near-tie goes to the earlier supercell in a fixed list, and to parallel spins.

Heisenberg fit, E = −Σ J s·s′ over pairs of unit spins within 11.5 Å, polymorph F3: 24 orders, rms energy 9.380 meV, rms miss of an order that is left out 0.004 meV
pair   distance (Å)  pairs a cell  J (meV)  error (meV)
Cr–Cr  3.67–3.67     1             6.723    0.002
Cr–Cr  6.08–6.08     1             0.184    0.003
Cr–Cr  7.25–7.25     1             -0.357   0.002
Cr–Cr  7.62–7.62     2             0.265    0.001
Cr–Cr  8.51–8.51     1             0.028    0.003
Cr–Cr  8.61–8.61     2             -0.012   0.001
Cr–Cr  9.42–9.42     2             0.006    0.001
Cr–Cr  10.13–10.13   1             0.002    0.003
Cr–Cr  10.30–10.30   1             0.002    0.003
Cr–Cr  11.00–11.00   1             -0.000   0.002

Our DFT code, HSE06, polymorph F3, the lowest order, run in supercell 100/011/002
Crystal: 52 atoms, lattice volume = 1563.921 Å³
Magnetization: 0.0000 μB (222.0000 up, 222.0000 down)
Absolute magnetization: 14.3590 μB (∫|ρ↑−ρ↓|, with the PAW one-centre terms)
E sigma→0 (E₀):  -152606.335080 eV

Our DFT code, HSE06, polymorph F3, a rival (uu in 100/010/001), run in supercell 100/011/002
Crystal: 52 atoms, lattice volume = 1563.921 Å³
Magnetization: 12.0000 μB (228.0000 up, 216.0000 down)
Absolute magnetization: 14.3590 μB (∫|ρ↑−ρ↓|, with the PAW one-centre terms)
E sigma→0 (E₀):  -152606.334422 eV

That rival above the lowest order, polymorph F3. It is the closest among the orders that fit one supercell with the lowest, kept their moments before the hybrid and differ from it in the fitted pairs' alignments. The hybrid's difference is rounded to a hundredth of a meV
functional  meV a primitive cell
r²SCAN+U    0.679
HSE06       0.330
other orders that lie below that rival in r²SCAN+U and weren't run in HSE06: 1, the nearest within 0.000 meV of the lowest

Classical Monte Carlo on the fitted couplings, without anisotropy, polymorph F3. The order parameter m is the root of the spins' share in their strongest wavevector, and the other columns are the largest cell's. χ is from the net moment's mean square with nothing subtracted, so in a cell with a net moment it grows with the cell
T (K)  m, 384 spins  m, 1200 spins  m, 3584 spins  C (k_B a spin)  χ (μB/T a spin)  net moment / saturation  wavevector
0.608  0.747         0.590          0.587          0.91            0.408            0.006                    0 0.5 0
0.807  0.847         0.805          0.496          1.14            0.376            0.007                    0 0.5 0.25
1.07   0.707         0.685          0.602          0.86            0.416            0.008                    0 0.5 0.25
1.42   0.701         0.613          0.550          0.87            0.386            0.009                    0 0.5 0.375
1.89   0.678         0.503          0.501          1.16            0.44             0.011                    0 0.5 0.25
2.33   0.622         0.493          0.524          1.00            0.378            0.011                    0 0.5 0.125
3.1    0.566         0.504          0.408          1.10            0.419            0.014                    0 0.5 0.25
4.11   0.488         0.340          0.294          1.45            0.511            0.018                    0 0.5 0.25
5.08   0.376         0.242          0.159          1.13            0.513            0.020                    0 0.5 0.125
6.74   0.256         0.161          0.105          0.76            0.488            0.022                    0 0.5 0.25
8.95   0.214         0.134          0.086          0.56            0.369            0.022                    0 0.5 0.375

Peaks in that Monte Carlo, polymorph F3
spins  peak of m's variance (K)  maximum of smoothed C (K)  its height (k_B a spin)
384    3.06                      3.83                       1.32
1200   1.13                      3.83                       1.50
3584   1.0                       3.83                       1.38
peak of m's variance for 8 sets of couplings drawn from the fit's errors, each cooled through half as many temperatures, 384 spins (K): 2.89, 1.08, 1.32, 1.66, 0.61, 1.4, 0.71, 1.13
their standard deviation (K): 0.71
m at the lowest temperature (0.608 K), from the smallest cell to the largest: 0.747, 0.590, 0.587
the largest cell's strongest wavevector at the 8 temperatures below the peak: 0 0.5 0.25 at 4; 0 0.5 0.375 at 3; 0 0.5 0 at 1
its highest m there: 0.645, too low to establish an order with one wavevector
m stays large well above the peak of its variance, so that peak may lie below the temperature at which the order is lost

The lowest order after its own relaxation in r²SCAN+U+D4, polymorph F3. A supercell has its own k-mesh, so this energy doesn't compare with the primitive cell's
state         atoms  volume (Å³ an atom)  space group  E (eV)         gap (eV)  moments (μB)
lowest order  52     30.075               P-1          -152963.09545  1.467     Cr +2.66,+2.66,-2.66,-2.66



Our DFT code, the lowest of the runs with spin–orbit coupling, polymorph F3. Fully relativistic potentials give this energy a zero of its own.
  R²SCAN+U gives a shell that isn't half full too little orbital moment, in an f shell by several times, so its orbital and total
  moments here are unreliable
Magnetization: |M| = 0.0000 μB,  M = (-0.0000, +0.0000, -0.0000) μB
E sigma→0 (E₀):  -152803.151473 eV
--- Hubbard shell moments (per corrected site; Tr N in electrons; μ in μ_B) ---
  shell 0 (Cr): Tr N=4.4029  μ_S=(+2.9147, -1.3749, -0.4015)  μ_L=(-0.0100, +0.0045, +0.0021)  μ=(+2.9047, -1.3703, -0.3993)
  shell 1 (Cr): Tr N=4.4029  μ_S=(+2.9147, -1.3749, -0.4015)  μ_L=(-0.0100, +0.0046, +0.0021)  μ=(+2.9047, -1.3704, -0.3993)
  shell 2 (Cr): Tr N=4.4029  μ_S=(-2.9147, +1.3749, +0.4015)  μ_L=(+0.0100, -0.0045, -0.0021)  μ=(-2.9047, +1.3703, +0.3993)
  shell 3 (Cr): Tr N=4.4029  μ_S=(-2.9147, +1.3749, +0.4015)  μ_L=(+0.0100, -0.0046, -0.0021)  μ=(-2.9047, +1.3704, +0.3993)



Our DFT code, high-frequency dielectric tensor by linear response in HSE06, polymorph F3, and the hybrid's share of exact exchange
  3.339   -0.171    0.082
 -0.171    3.013   -0.093
  0.082   -0.093    3.080
3 / trace = 3 / 9.432 = 0.318
Our DFT code warned that the k-mesh looks too coarse for this response.

On the structure relaxed in r2SCAN+EpsX+D4, polymorph F3 (52 atoms, P-1, 29.496 Å³ an atom). The gaps are between the points of a coarse k-mesh, and so are upper limits
method and order                E (eV)         gap (eV)  net moment (μB)  moments (μB)
r2SCAN+EpsX+D4, lowest order    -152935.17156  4.55      0.0              Cr +2.53,+2.53,-2.53,-2.53
r2SCAN+EpsX+D4, parallel spins  -152935.17086  4.471     12.0             Cr +2.53,+2.53,+2.53,+2.53
HSE06+D4, lowest order          -152618.11275  2.97      0.0              Cr +2.49,+2.49,-2.49,-2.49

The lowest order's own cell after that relaxation, and its moments over 0.3 μB, polymorph F3
a =  -7.6322   0.0030   0.0031  (Å; length 7.632)
b =   0.0896   4.6164 -12.5191  (Å; length 13.343)
c =   1.9476 -16.0658   0.0325  (Å; length 16.183)
element  fractional position   moment (μB)
Cr       0.1427 0.5911 0.9731  +2.52
Cr       0.8571 0.4093 0.0269  +2.52
Cr       0.6428 0.5911 0.4731  -2.52
Cr       0.3571 0.4093 0.5269  -2.52

Starting structure, polymorph S102, as r²SCAN+rVV10 relaxed it
atoms  volume (Å³ an atom)
26     29.011

Our DFT code, linear response in r²SCAN+U, polymorph S102, in a first state, with U in = Cr 4.0 eV, cell repeated 1×1×1
Crystal: 26 atoms, lattice volume = 754.274 Å³
Cr (atom 4 and its equivalents): n₀ = 4.4167, χ₀ = -0.3120 eV⁻¹, χ = -0.1455 eV⁻¹, U = 3.670 eV
Cr (atom 5 and its equivalents): n₀ = 4.4122, χ₀ = -0.3123 eV⁻¹, χ = -0.1457 eV⁻¹, U = 3.664 eV

Our DFT code, linear response in r²SCAN+U, polymorph S102, in the lowest state of the search below, with U in = Cr 3.67 eV, cell repeated 1×1×1
Crystal: 26 atoms, lattice volume = 754.274 Å³
Cr (atom 4 and its equivalents): n₀ = 4.4239, χ₀ = -0.3162 eV⁻¹, χ = -0.1467 eV⁻¹, U = 3.656 eV
Cr (atom 5 and its equivalents): n₀ = 4.4195, χ₀ = -0.3165 eV⁻¹, χ = -0.1468 eV⁻¹, U = 3.650 eV

U by element, polymorph S102. The U used comes from the state before the last search, as the mean over that element's sites, and the last column is how far it moves when recalculated in that search's lowest state
element  U used (eV)  from             change (eV)
Cr       3.67         linear response  -0.02

Occupation-matrix control in r²SCAN+U, polymorph S102, Cr with 3 electrons: 12 of 12 starts converged, and the lowest 10 end within 1 meV an ion of each other
above lowest (eV an ion)  gap (eV)  moments (μB)
0.0000                    1.45      Cr +2.63,+2.62

Our DFT code, U-ramping in r²SCAN+U, polymorph S102 (some columns)
ramp step   1: up U = 0.0000 eV  F+E_penalty+E_count = -76482.86120343 eV  (n_scf = 18, accepted)
ramp step   2: up U = 0.2500 eV  F+E_penalty+E_count = -76482.57859505 eV  (n_scf = 11, accepted)
ramp step   3: up U = 0.5000 eV  F+E_penalty+E_count = -76482.29792475 eV  (n_scf = 11, accepted)
ramp step   4: up U = 1.0000 eV  F+E_penalty+E_count = -76481.74237542 eV  (n_scf = 11, accepted)
ramp step   5: up U = 1.5000 eV  F+E_penalty+E_count = -76481.19453803 eV  (n_scf = 11, accepted)
ramp step   6: up U = 2.2500 eV  F+E_penalty+E_count = -76480.38732151 eV  (n_scf = 11, accepted)
ramp step   7: up U = 3.0000 eV  F+E_penalty+E_count = -76479.59786775 eV  (n_scf = 11, accepted)
ramp step   8: up U = 3.6700 eV  F+E_penalty+E_count = -76478.90817726 eV  (n_scf = 13, accepted)

The routes to the ground state at that U, polymorph S102. Each is named for its start, which the run is free to leave. The fillings tried have the nominal charge's count of electrons, or one within an electron of it. Where none of them beat the state that the search began with, an element's lowest filling is that state's
route                          E (eV)        gap (eV)  moments (μB)
lowest of all                  -76478.90818  1.447     Cr +2.63,+2.62
each element's lowest filling  -76478.90818  1.447     Cr +2.63,+2.62
Our code's search              -76478.90818  1.447     Cr +2.63,+2.62
U-ramping                      -76478.90818  1.447     Cr +2.63,+2.62

Unlike fillings after relaxation of the cell and atoms in r²SCAN+U+D4, polymorph S102. The spin orders are calculated on filling 1
state      atoms  volume (Å³ an atom)  space group  E (eV)        gap (eV)  moments (μB)
filling 1  26     29.764               P1           -76481.39918  1.279     Cr +2.67,+2.67
filling 2  26     29.668               P1           -76478.86773  1.339     Cr +0.96,+0.96

The same in HSE06+D4, polymorph S102
state      E (eV)        gap (eV)  moments (μB)
filling 1  -76308.85062  2.543     Cr +2.56,+2.56
filling 2  -76306.61524  2.954     Cr +0.87,+0.87

The primitive cell to which the supercells and wavevectors below refer, and its spins, polymorph S102
a =   7.7110   0.0058   0.0054  (Å; length 7.711)
b =  -3.1478   7.8599  -0.0087  (Å; length 8.467)
c =  -3.7418  -1.9750  12.7635  (Å; length 13.446)
element  fractional position   moment (μB)
Cr       0.8922 0.4234 0.0982  +2.67
Cr       0.1400 0.5925 0.9025  +2.67

Collinear spin orders in r²SCAN+U, polymorph S102: the lowest 14 of 22, each against parallel spins in its own supercell (rows of the matrix on the primitive cell)
supercell    spins   above parallel (meV a primitive cell)  gap (eV)
100/011/002  uddu    -0.316                                 1.40
100/020/001  uudd    -0.315                                 1.39
110/020/001  uddu    -0.007                                 1.39
101/011/002  uudd    -0.006                                 1.39
100/010/002  uddu    0.001                                  1.31
200/010/001  uddu    0.712                                  1.32
101/010/002  uudd    0.713                                  1.32
101/012/003  ududdu  4.691                                  1.37
101/012/003  uuuddd  4.745                                  1.37
102/012/003  uududd  4.768                                  1.35
102/012/003  uuuddd  4.813                                  1.36
102/012/003  uuduud  9.318                                  1.33
101/012/003  uuduud  9.360                                  1.36
101/012/003  uuuudd  9.415                                  1.36

The order that is called the lowest from here on, polymorph S102
uddu in 100/011/002

Heisenberg fit, E = −Σ J s·s′ over pairs of unit spins within 11.0 Å, polymorph S102: 22 orders, rms energy 9.389 meV, rms miss of an order that is left out 0.169 meV
pair   distance (Å)  pairs a cell  J (meV)         error (meV)
Cr–Cr  3.69–3.69     1             6.989           0.034
Cr–Cr  6.37–6.37     1             0.046           0.037
Cr–Cr  7.07–7.07     1             0.083           0.032
Cr–Cr  7.71–7.71     2             0.102           0.017
Cr–Cr  8.46–8.47     3             -0.099          0.014
Cr–Cr  9.09–9.09     2             0.007           0.014
Cr–Cr  9.95–9.95     1             not determined
Cr–Cr  10.28–10.28   1             not determined
Cr–Cr  10.40–10.40   1             not determined

Our DFT code, HSE06, polymorph S102, the lowest order, run in supercell 100/011/002
Crystal: 52 atoms, lattice volume = 1547.714 Å³
Magnetization: 0.0000 μB (222.0000 up, 222.0000 down)
Absolute magnetization: 14.3884 μB (∫|ρ↑−ρ↓|, with the PAW one-centre terms)
E sigma→0 (E₀):  -152605.986682 eV

Our DFT code, HSE06, polymorph S102, a rival (uu in 100/010/001), run in supercell 100/011/002
Crystal: 52 atoms, lattice volume = 1547.714 Å³
Magnetization: 12.0000 μB (228.0000 up, 216.0000 down)
Absolute magnetization: 14.3875 μB (∫|ρ↑−ρ↓|, with the PAW one-centre terms)
E sigma→0 (E₀):  -152605.986702 eV
